# Tests for magnetic moments: Rb3Er2Cl3O12

The nominal charges in Rb3Er2Cl3O12 are Rb +1, Er +3, Cl +5 and O -2.

Our DFT code, spin-polarised r²SCAN+U with U in eV of Er 4.0 (a trial value), polymorph S2, seeded moments: free atoms (some lines and columns)
Crystal: 40 atoms, lattice volume = 798.384 Å³
Starting moments: Σ|m| = 25.91 μB on 20 of 40 sites
SCF iter   1: dr2=9.37e4  M=0.978 μB ∫|m|=1.393 μB
SCF iter   2: F=-38884.468535 eV  dr2=5.11e4  M=2.921 μB ∫|m|=5.284 μB
SCF iter  21: F=-87898.921037 eV  dr2=3.06e2  M=22.000 μB ∫|m|=22.732 μB
SCF iter  41: F=-88207.051265 eV  dr2=1.39e-7  M=21.979 μB ∫|m|=24.282 μB
SCF converged after 41 iterations
Magnetization: 21.9788 μB (174.9894 up, 153.0106 down)
Absolute magnetization: 25.7001 μB (∫|ρ↑−ρ↓|, with the PAW one-centre terms)
E sigma→0 (E₀):  -88207.050275 eV

Our DFT code, spin-polarised r²SCAN+U with U in eV of Er 4.0 (a trial value), polymorph S2, seeded moments: nominal charges (some lines and columns)
Crystal: 40 atoms, lattice volume = 798.384 Å³
Starting moments: Σ|m| = 25.31 μB on 20 of 40 sites
SCF iter   1: dr2=9.37e4  M=0.885 μB ∫|m|=1.313 μB
SCF iter   2: dr2=4.09e4  M=17.984 μB ∫|m|=18.914 μB
SCF iter  44: F=-87304.094945 eV  dr2=8.87e2  M=14.000 μB ∫|m|=18.867 μB
SCF iter  87: F=-88211.289030 eV  dr2=1.62e-6  M=12.000 μB ∫|m|=28.655 μB
SCF converged after 87 iterations
Magnetization: 11.9999 μB (170.0000 up, 158.0000 down)
Absolute magnetization: 28.6440 μB (∫|ρ↑−ρ↓|, with the PAW one-centre terms)
E sigma→0 (E₀):  -88211.288506 eV

Our DFT code, spin-polarised r²SCAN+U with U in eV of Er 4.0 (a trial value), polymorph S2, seeded moments: last state (some lines and columns)
Crystal: 40 atoms, lattice volume = 798.384 Å³
Starting moments: Σ|m| = 20.94 μB on 20 of 40 sites
SCF iter   1: dr2=9.37e4  M=0.935 μB ∫|m|=1.362 μB
SCF iter   2: dr2=4.43e4  M=13.878 μB ∫|m|=15.147 μB
SCF iter  40: F=-87943.880556 eV  dr2=2.69e2  M=7.282 μB ∫|m|=21.869 μB
SCF iter  79: F=-88209.821706 eV  dr2=2.65e-5  M=9.997 μB ∫|m|=26.446 μB
SCF converged after 79 iterations
Magnetization: 9.9973 μB (168.9986 up, 159.0014 down)
Absolute magnetization: 26.6783 μB (∫|ρ↑−ρ↓|, with the PAW one-centre terms)
E sigma→0 (E₀):  -88209.819428 eV

Our DFT code, spin-polarised r²SCAN+U with U in eV of Er 4.0 (a trial value), polymorph S25, seeded moments: free atoms (some lines and columns)
Crystal: 40 atoms, lattice volume = 832.711 Å³
Starting moments: Σ|m| = 25.91 μB on 20 of 40 sites
SCF iter   1: F=-5172.191470 eV  dr2=8.74e4  M=1.179 μB ∫|m|=1.522 μB
SCF iter   2: F=-51441.592116 eV  dr2=3.80e4  M=11.184 μB ∫|m|=12.569 μB
SCF iter  16: F=-85031.391680 eV  dr2=2.90e3  M=2.707 μB ∫|m|=4.334 μB
SCF iter  31: F=-88211.451228 eV  dr2=5.24e-8  M=18.000 μB ∫|m|=28.666 μB
SCF converged after 31 iterations
Magnetization: 18.0000 μB (173.0000 up, 155.0000 down)
Absolute magnetization: 28.6554 μB (∫|ρ↑−ρ↓|, with the PAW one-centre terms)
E sigma→0 (E₀):  -88211.451067 eV

Our DFT code, spin-polarised r²SCAN+U with U in eV of Er 4.0 (a trial value), polymorph S25, seeded moments: nominal charges (some lines and columns)
Crystal: 40 atoms, lattice volume = 832.711 Å³
Starting moments: Σ|m| = 25.31 μB on 20 of 40 sites
SCF iter   1: dr2=8.74e4  M=1.126 μB ∫|m|=1.455 μB
SCF iter   2: dr2=3.69e4  M=14.038 μB ∫|m|=15.047 μB
SCF iter  20: F=-88210.389951 eV  dr2=8.14e-3  M=4.004 μB ∫|m|=27.175 μB
SCF iter  39: F=-88210.481205 eV  dr2=1.26e-6  M=4.050 μB ∫|m|=27.151 μB
SCF converged after 39 iterations
Magnetization: 4.0500 μB (166.0250 up, 161.9750 down)
Absolute magnetization: 27.3025 μB (∫|ρ↑−ρ↓|, with the PAW one-centre terms)
E sigma→0 (E₀):  -88210.479227 eV

Our DFT code, spin-polarised r²SCAN+U with U in eV of Er 4.0 (a trial value), polymorph S25, seeded moments: last state (some lines and columns)
Crystal: 40 atoms, lattice volume = 832.711 Å³
Starting moments: Σ|m| = 20.93 μB on 20 of 40 sites
SCF iter   1: dr2=8.75e4  M=1.179 μB ∫|m|=1.494 μB
SCF iter   2: dr2=3.72e4  M=13.845 μB ∫|m|=14.695 μB
SCF iter  20: F=-88184.951917 eV  dr2=2.41e1  M=20.919 μB ∫|m|=23.502 μB
SCF iter  38: F=-88211.443611 eV  dr2=6.70e-6  M=24.000 μB ∫|m|=28.687 μB
SCF converged after 38 iterations
Magnetization: 24.0000 μB (176.0000 up, 152.0000 down)
Absolute magnetization: 28.6757 μB (∫|ρ↑−ρ↓|, with the PAW one-centre terms)
E sigma→0 (E₀):  -88211.443498 eV

Our DFT code, spin-polarised r²SCAN+U with U in eV of Er 4.0 (a trial value), polymorph S3, seeded moments: free atoms (some lines and columns)
Crystal: 40 atoms, lattice volume = 802.364 Å³
Starting moments: Σ|m| = 25.9 μB on 20 of 40 sites
SCF iter   1: F=-7371.505747 eV  dr2=8.50e4  M=1.662 μB ∫|m|=1.773 μB
SCF iter   2: F=-52467.474374 eV  dr2=3.71e4  M=8.664 μB ∫|m|=9.651 μB
SCF iter  41: F=-88082.135456 eV  dr2=1.12e2  M=12.000 μB ∫|m|=28.651 μB
SCF iter  80: F=-88211.512913 eV  dr2=5.50e-7  M=12.002 μB ∫|m|=28.617 μB
SCF converged after 80 iterations
Magnetization: 12.0017 μB (170.0008 up, 157.9992 down)
Absolute magnetization: 28.6061 μB (∫|ρ↑−ρ↓|, with the PAW one-centre terms)
E sigma→0 (E₀):  -88211.512756 eV

Our DFT code, spin-polarised r²SCAN+U with U in eV of Er 4.0 (a trial value), polymorph S3, seeded moments: nominal charges (some lines and columns)
Crystal: 40 atoms, lattice volume = 802.364 Å³
Starting moments: Σ|m| = 25.3 μB on 20 of 40 sites
SCF iter   1: dr2=8.50e4  M=1.580 μB ∫|m|=1.683 μB
SCF iter   2: dr2=5.81e4  M=1.614 μB ∫|m|=2.567 μB
SCF iter  39: F=-88206.373511 eV  dr2=2.36e0  M=16.000 μB ∫|m|=28.625 μB
SCF iter  76: F=-88211.460179 eV  dr2=1.37e-6  M=15.999 μB ∫|m|=28.597 μB
SCF converged after 76 iterations
Magnetization: 15.9994 μB (171.9997 up, 156.0003 down)
Absolute magnetization: 28.5862 μB (∫|ρ↑−ρ↓|, with the PAW one-centre terms)
E sigma→0 (E₀):  -88211.458973 eV

Our DFT code, spin-polarised r²SCAN+U with U in eV of Er 4.0 (a trial value), polymorph S3, seeded moments: last state (some lines and columns)
Crystal: 40 atoms, lattice volume = 802.364 Å³
Starting moments: Σ|m| = 20.92 μB on 20 of 40 sites
SCF iter   1: dr2=8.50e4  M=1.637 μB ∫|m|=1.745 μB
SCF iter   2: dr2=3.48e4  M=12.249 μB ∫|m|=13.109 μB
SCF iter  32: F=-88005.493267 eV  dr2=1.87e2  M=18.566 μB ∫|m|=22.013 μB
SCF iter  62: F=-88210.975844 eV  dr2=1.53e-6  M=15.999 μB ∫|m|=27.922 μB
SCF converged after 62 iterations
Magnetization: 15.9989 μB (171.9995 up, 156.0005 down)
Absolute magnetization: 27.9929 μB (∫|ρ↑−ρ↓|, with the PAW one-centre terms)
E sigma→0 (E₀):  -88210.974496 eV

Our DFT code, spin-polarised r²SCAN+U with U in eV of Er 4.0 (a trial value), polymorph S1, seeded moments: free atoms (some lines and columns)
Crystal: 40 atoms, lattice volume = 798.740 Å³
Starting moments: Σ|m| = 25.9 μB on 20 of 40 sites
SCF iter   1: dr2=9.38e4  M=1.172 μB ∫|m|=1.544 μB
SCF iter   2: dr2=2.98e5  M=2.930 μB ∫|m|=3.327 μB
SCF iter  23: F=-88203.049072 eV  dr2=1.03e-2  M=4.003 μB ∫|m|=19.481 μB
SCF iter  44: F=-88203.270726 eV  dr2=6.70e-7  M=3.887 μB ∫|m|=19.369 μB
SCF converged after 44 iterations
Magnetization: 3.8872 μB (165.9436 up, 162.0564 down)
Absolute magnetization: 21.7821 μB (∫|ρ↑−ρ↓|, with the PAW one-centre terms)
E sigma→0 (E₀):  -88203.267469 eV

Our DFT code, spin-polarised r²SCAN+U with U in eV of Er 4.0 (a trial value), polymorph S1, seeded moments: nominal charges (some lines and columns)
Crystal: 40 atoms, lattice volume = 798.740 Å³
Starting moments: Σ|m| = 25.3 μB on 20 of 40 sites
SCF iter   1: dr2=9.38e4  M=1.131 μB ∫|m|=1.483 μB
SCF iter   2: dr2=2.98e5  M=2.983 μB ∫|m|=3.366 μB
SCF iter  14: F=-88145.938443 eV  dr2=7.80e1  M=23.927 μB ∫|m|=24.233 μB
SCF iter  27: F=-88211.374041 eV  dr2=4.44e-6  M=23.928 μB ∫|m|=28.646 μB
SCF converged after 27 iterations
Magnetization: 23.9284 μB (175.9642 up, 152.0358 down)
Absolute magnetization: 28.6341 μB (∫|ρ↑−ρ↓|, with the PAW one-centre terms)
E sigma→0 (E₀):  -88211.371929 eV

Our DFT code, spin-polarised r²SCAN+U with U in eV of Er 4.0 (a trial value), polymorph S1, seeded moments: last state (some lines and columns)
Crystal: 40 atoms, lattice volume = 798.740 Å³
Starting moments: Σ|m| = 20.92 μB on 20 of 40 sites
SCF iter   1: dr2=9.39e4  M=1.171 μB ∫|m|=1.514 μB
SCF iter   2: dr2=2.95e5  M=2.022 μB ∫|m|=2.329 μB
SCF iter  23: F=-88167.092928 eV  dr2=4.62e1  M=20.298 μB ∫|m|=25.507 μB
SCF iter  45: F=-88211.414042 eV  dr2=8.90e-6  M=19.955 μB ∫|m|=28.569 μB
SCF converged after 45 iterations
Magnetization: 19.9552 μB (173.9776 up, 154.0224 down)
Absolute magnetization: 28.5573 μB (∫|ρ↑−ρ↓|, with the PAW one-centre terms)
E sigma→0 (E₀):  -88211.412563 eV

Our DFT code, spin-polarised r²SCAN+U with U in eV of Er 4.0 (a trial value), polymorph S4, seeded moments: free atoms (some lines and columns)
Crystal: 40 atoms, lattice volume = 784.902 Å³
Starting moments: Σ|m| = 25.83 μB on 20 of 40 sites
SCF iter   1: dr2=9.42e4  M=1.600 μB ∫|m|=1.744 μB
SCF iter   2: F=-44726.243914 eV  dr2=4.50e4  M=8.748 μB ∫|m|=10.310 μB
SCF iter  20: F=-88039.692680 eV  dr2=1.45e2  M=12.000 μB ∫|m|=22.691 μB
SCF iter  38: F=-88207.051999 eV  dr2=2.20e-6  M=11.887 μB ∫|m|=23.005 μB
SCF converged after 38 iterations
Magnetization: 11.8869 μB (169.9434 up, 158.0566 down)
Absolute magnetization: 24.0656 μB (∫|ρ↑−ρ↓|, with the PAW one-centre terms)
E sigma→0 (E₀):  -88207.048057 eV

Our DFT code, spin-polarised r²SCAN+U with U in eV of Er 4.0 (a trial value), polymorph S4, seeded moments: nominal charges (some lines and columns)
Crystal: 40 atoms, lattice volume = 784.902 Å³
Starting moments: Σ|m| = 25.23 μB on 20 of 40 sites
SCF iter   1: dr2=9.42e4  M=1.556 μB ∫|m|=1.684 μB
SCF iter   2: dr2=4.57e4  M=12.484 μB ∫|m|=13.937 μB
SCF iter  17: F=-83501.572141 eV  dr2=4.25e3  M=4.623 μB ∫|m|=6.214 μB
SCF iter  32: F=-88211.338263 eV  dr2=1.07e-8  M=3.957 μB ∫|m|=28.543 μB
SCF converged after 32 iterations
Magnetization: 3.9573 μB (165.9786 up, 162.0214 down)
Absolute magnetization: 28.5325 μB (∫|ρ↑−ρ↓|, with the PAW one-centre terms)
E sigma→0 (E₀):  -88211.335814 eV

Our DFT code, spin-polarised r²SCAN+U with U in eV of Er 4.0 (a trial value), polymorph S4, seeded moments: last state (some lines and columns)
Crystal: 40 atoms, lattice volume = 784.902 Å³
Starting moments: Σ|m| = 20.89 μB on 20 of 40 sites
SCF iter   1: dr2=9.42e4  M=1.572 μB ∫|m|=1.696 μB
SCF iter   2: dr2=4.13e4  M=14.083 μB ∫|m|=15.119 μB
SCF iter  27: F=-88208.000538 eV  dr2=5.56e0  M=26.000 μB ∫|m|=28.186 μB
SCF iter  52: F=-88210.787160 eV  dr2=1.44e-5  M=25.985 μB ∫|m|=27.894 μB
SCF converged after 52 iterations
Magnetization: 25.9849 μB (176.9925 up, 151.0075 down)
Absolute magnetization: 27.9662 μB (∫|ρ↑−ρ↓|, with the PAW one-centre terms)
E sigma→0 (E₀):  -88210.783107 eV

Our DFT code, spin-polarised r²SCAN+U with U in eV of Er 4.0 (a trial value), polymorph S5, seeded moments: free atoms (some lines and columns)
Crystal: 40 atoms, lattice volume = 791.352 Å³
Starting moments: Σ|m| = 25.81 μB on 20 of 40 sites
SCF iter   1: dr2=9.51e4  M=1.678 μB ∫|m|=1.802 μB
SCF iter   2: F=-51610.873427 eV  dr2=3.78e4  M=14.686 μB ∫|m|=16.008 μB
SCF iter  40: F=-88177.715366 eV  dr2=3.03e1  M=-6.000 μB ∫|m|=28.437 μB
SCF iter  78: F=-88211.295396 eV  dr2=2.91e-7  M=-4.000 μB ∫|m|=28.646 μB
SCF converged after 78 iterations
Magnetization: -4.0000 μB (162.0000 up, 166.0000 down)
Absolute magnetization: 28.6339 μB (∫|ρ↑−ρ↓|, with the PAW one-centre terms)
E sigma→0 (E₀):  -88211.290716 eV

Our DFT code, spin-polarised r²SCAN+U with U in eV of Er 4.0 (a trial value), polymorph S5, seeded moments: last state (some lines and columns)
Crystal: 40 atoms, lattice volume = 791.352 Å³
Starting moments: Σ|m| = 20.89 μB on 20 of 40 sites
SCF iter   1: dr2=9.51e4  M=1.659 μB ∫|m|=1.778 μB
SCF iter   2: dr2=6.98e4  M=3.761 μB ∫|m|=4.462 μB
SCF iter  37: F=-88201.787110 eV  dr2=9.83e0  M=-4.000 μB ∫|m|=28.697 μB
SCF iter  72: F=-88211.221257 eV  dr2=9.92e-7  M=-4.000 μB ∫|m|=28.777 μB
SCF converged after 72 iterations
Magnetization: -4.0000 μB (162.0000 up, 166.0000 down)
Absolute magnetization: 28.7655 μB (∫|ρ↑−ρ↓|, with the PAW one-centre terms)
E sigma→0 (E₀):  -88211.216085 eV

Our DFT code, spin-polarised r²SCAN+U with U in eV of Er 4.0 (a trial value), polymorph S7, seeded moments: free atoms (some lines and columns)
Crystal: 40 atoms, lattice volume = 781.772 Å³
Starting moments: Σ|m| = 25.87 μB on 20 of 40 sites
SCF iter   1: dr2=9.46e4  M=1.711 μB ∫|m|=1.810 μB
SCF iter   2: F=-38051.691457 eV  dr2=5.21e4  M=2.143 μB ∫|m|=3.759 μB
SCF iter  16: F=-76836.332626 eV  dr2=1.05e4  M=0.778 μB ∫|m|=1.626 μB
SCF iter  31: F=-88209.368525 eV  dr2=3.77e-7  M=17.981 μB ∫|m|=26.826 μB
SCF converged after 31 iterations
Magnetization: 17.9814 μB (172.9907 up, 155.0093 down)
Absolute magnetization: 27.4929 μB (∫|ρ↑−ρ↓|, with the PAW one-centre terms)
E sigma→0 (E₀):  -88209.367045 eV

Our DFT code, spin-polarised r²SCAN+U with U in eV of Er 4.0 (a trial value), polymorph S7, seeded moments: nominal charges (some lines and columns)
Crystal: 40 atoms, lattice volume = 781.772 Å³
Starting moments: Σ|m| = 25.27 μB on 20 of 40 sites
SCF iter   1: dr2=9.46e4  M=1.572 μB ∫|m|=1.672 μB
SCF iter   2: dr2=5.17e4  M=7.328 μB ∫|m|=8.492 μB
SCF iter  45: F=-88163.166079 eV  dr2=4.13e1  M=10.000 μB ∫|m|=27.879 μB
SCF iter  89: F=-88210.732088 eV  dr2=2.97e-6  M=9.991 μB ∫|m|=27.891 μB
SCF converged after 89 iterations
Magnetization: 9.9913 μB (168.9957 up, 159.0043 down)
Absolute magnetization: 27.9607 μB (∫|ρ↑−ρ↓|, with the PAW one-centre terms)
E sigma→0 (E₀):  -88210.729437 eV

Our DFT code, spin-polarised r²SCAN+U with U in eV of Er 4.0 (a trial value), polymorph S7, seeded moments: last state (some lines and columns)
Crystal: 40 atoms, lattice volume = 781.772 Å³
Starting moments: Σ|m| = 19.81 μB on 18 of 40 sites
SCF iter   1: dr2=9.46e4  M=1.674 μB ∫|m|=1.774 μB
SCF iter   2: dr2=5.20e4  M=7.721 μB ∫|m|=9.475 μB
SCF iter  31: F=-88104.691437 eV  dr2=1.01e2  M=6.000 μB ∫|m|=28.598 μB
SCF iter  61: F=-88211.245086 eV  dr2=5.31e-7  M=6.004 μB ∫|m|=28.618 μB
SCF converged after 61 iterations
Magnetization: 6.0045 μB (167.0022 up, 160.9978 down)
Absolute magnetization: 28.6080 μB (∫|ρ↑−ρ↓|, with the PAW one-centre terms)
E sigma→0 (E₀):  -88211.244683 eV

Our DFT code, spin-polarised r²SCAN+U with U in eV of Er 4.0 (a trial value), polymorph S8, seeded moments: free atoms (some lines and columns)
Crystal: 40 atoms, lattice volume = 789.287 Å³
Starting moments: Σ|m| = 25.89 μB on 20 of 40 sites
SCF iter   1: dr2=9.50e4  M=1.730 μB ∫|m|=1.815 μB
SCF iter   2: F=-36985.452498 eV  dr2=5.34e4  M=1.721 μB ∫|m|=2.945 μB
SCF iter  43: F=-88194.561527 eV  dr2=9.71e0  M=17.967 μB ∫|m|=26.769 μB
SCF iter  85: F=-88209.376672 eV  dr2=1.58e-7  M=17.974 μB ∫|m|=26.800 μB
SCF converged after 85 iterations
Magnetization: 17.9743 μB (172.9871 up, 155.0129 down)
Absolute magnetization: 27.4509 μB (∫|ρ↑−ρ↓|, with the PAW one-centre terms)
E sigma→0 (E₀):  -88209.374544 eV

Our DFT code, spin-polarised r²SCAN+U with U in eV of Er 4.0 (a trial value), polymorph S8, seeded moments: nominal charges (some lines and columns)
Crystal: 40 atoms, lattice volume = 789.287 Å³
Starting moments: Σ|m| = 25.29 μB on 20 of 40 sites
SCF iter   1: dr2=9.50e4  M=1.636 μB ∫|m|=1.727 μB
SCF iter   2: dr2=5.34e4  M=6.653 μB ∫|m|=8.540 μB
SCF iter  14: F=-87859.524147 eV  dr2=4.08e2  M=8.817 μB ∫|m|=13.382 μB
SCF iter  26: F=-88211.327056 eV  dr2=1.40e-8  M=8.010 μB ∫|m|=28.602 μB
SCF converged after 26 iterations
Magnetization: 8.0099 μB (168.0049 up, 159.9951 down)
Absolute magnetization: 28.5902 μB (∫|ρ↑−ρ↓|, with the PAW one-centre terms)
E sigma→0 (E₀):  -88211.325155 eV

Our DFT code, spin-polarised r²SCAN+U with U in eV of Er 4.0 (a trial value), polymorph S8, seeded moments: last state (some lines and columns)
Crystal: 40 atoms, lattice volume = 789.287 Å³
Starting moments: Σ|m| = 20.9 μB on 20 of 40 sites
SCF iter   1: dr2=9.50e4  M=1.709 μB ∫|m|=1.797 μB
SCF iter   2: dr2=5.34e4  M=7.205 μB ∫|m|=8.212 μB
SCF iter  25: F=-88182.002794 eV  dr2=2.84e1  M=3.045 μB ∫|m|=25.326 μB
SCF iter  49: F=-88209.405134 eV  dr2=5.37e-7  M=4.002 μB ∫|m|=25.669 μB
SCF converged after 49 iterations
Magnetization: 4.0021 μB (166.0010 up, 161.9990 down)
Absolute magnetization: 25.9813 μB (∫|ρ↑−ρ↓|, with the PAW one-centre terms)
E sigma→0 (E₀):  -88209.401647 eV
